# A shear to the peak of the stress for S3: RbMgAuBr4

Its self-consistent runs, the preliminary ones and those for corrections included. Energies and band edges depend on the cutoff and k-points, and different programs and functionals share no zero. A gap that is reported also takes in k-points off these meshes
| Program | Functional | Cutoff (eV) | Cell | Å³/atom | k-points | Energy (eV) | Band edges on its mesh (eV) | Pressure (GPa) | Largest force (eV/Å) |
| --- | --- | --- | --- | --- | --- | --- | --- | --- | --- |
| Our DFT code | r2scan+rvv10 | 500 | Rb4Mg4Au4Br16 | 29.806 | 10 | −118152.24519 | 4.1522 6.6188 | 0.004 | 0.0089 |
| Our DFT code | r2scan+rvv10 | 500 | Rb4Mg4Au4Br16 | 29.806 | 31 | −118152.24527 | 4.1635 6.6188 | 0.004 | 0.0089 |
| Our DFT code | r2scan+rvv10 | 500 | Rb4Mg4Au4Br16 | 29.806 | 13 | −118152.24232 | 4.1723 6.6074 | −0.011 | 0.0014 |
| Our DFT code | r2scan+rvv10 | 500 | Rb4Mg4Au4Br16 | 30.104 | 13 | −118152.23210 | 4.0704 6.5086 | −0.212 | 0.0019 |
| Our DFT code | r2scan+rvv10 | 500 | Rb4Mg4Au4Br16 | 30.104 | 13 | −118152.23531 | 4.0691 6.5000 | −0.211 | 0.0019 |
| Our DFT code | r2scan+rvv10 | 500 | Rb4Mg4Au4Br16 | 30.104 | 13 | −118152.23265 | 4.0603 6.4917 | −0.205 | 0.0024 |
| Our DFT code | r2scan+rvv10 | 500 | Rb4Mg4Au4Br16 | 29.806 | 13 | −118152.23901 | 4.1768 6.6047 | −0.017 | 0.0020 |
| Our DFT code | r2scan+rvv10 | 500 | Rb4Mg4Au4Br16 | 29.806 | 13 | −118152.24066 | 4.1923 6.5910 | −0.028 | 0.0010 |
| Our DFT code | r2scan+rvv10 | 500 | Rb4Mg4Au4Br16 | 29.782 | 13 | −118152.24274 | 4.1864 6.6123 | 0.000 | 0.0012 |
| Our DFT code | r2scan+rvv10 | 500 | Rb4Mg4Au4Br16 | 29.710 | 13 | −118152.20223 | 4.2119 6.5895 | 0.011 | 0.0019 |
| Our DFT code | r2scan+rvv10 | 500 | Rb4Mg4Au4Br16 | 29.728 | 13 | −118152.20233 | 4.2040 6.5841 | −0.000 | 0.0010 |
| Our DFT code | r2scan+rvv10 | 500 | Rb4Mg4Au4Br16 | 29.655 | 13 | −118152.07399 | 4.2366 6.5409 | 0.045 | 0.0018 |
| Our DFT code | r2scan+rvv10 | 500 | Rb4Mg4Au4Br16 | 29.727 | 13 | −118152.07453 | 4.2066 6.5165 | −0.000 | 0.0017 |
| Our DFT code | r2scan+rvv10 | 500 | Rb4Mg4Au4Br16 | 29.724 | 13 | −118151.86767 | 4.2155 6.4569 | 0.067 | 0.0007 |
| Our DFT code | r2scan+rvv10 | 500 | Rb4Mg4Au4Br16 | 29.836 | 13 | −118151.87083 | 4.1667 6.4226 | 0.003 | 0.0022 |
| Our DFT code | r2scan+rvv10 | 500 | Rb4Mg4Au4Br16 | 29.847 | 13 | −118151.87070 | 4.1604 6.4197 | −0.000 | 0.0010 |
| Our DFT code | r2scan+rvv10 | 500 | Rb4Mg4Au4Br16 | 29.966 | 13 | −118151.60598 | 4.1223 6.3301 | 0.057 | 0.0011 |
| Our DFT code | r2scan+rvv10 | 500 | Rb4Mg4Au4Br16 | 30.070 | 13 | −118151.60910 | 4.0786 6.2920 | −0.003 | 0.0019 |
| Our DFT code | r2scan+rvv10 | 500 | Rb4Mg4Au4Br16 | 30.073 | 13 | −118151.60908 | 4.0760 6.2919 | −0.001 | 0.0009 |
| Our DFT code | r2scan+rvv10 | 500 | Rb4Mg4Au4Br16 | 30.300 | 13 | −118151.59270 | 3.9384 6.4810 | 0.130 | 0.0009 |
| Our DFT code | r2scan+rvv10 | 500 | Rb4Mg4Au4Br16 | 30.391 | 13 | −118151.66454 | 3.9054 6.4390 | −0.014 | 0.0008 |
| Our DFT code | r2scan+rvv10 | 500 | Rb4Mg4Au4Br16 | 30.297 | 13 | −118151.67872 | 3.9479 6.4609 | 0.004 | 0.0022 |
| Our DFT code | r2scan+rvv10 | 500 | Rb4Mg4Au4Br16 | 30.316 | 13 | −118151.67728 | 3.9400 6.4573 | −0.002 | 0.0009 |
| Our DFT code | r2scan+rvv10 | 500 | Rb4Mg4Au4Br16 | 29.960 | 13 | −118151.74514 | 4.1159 6.3566 | −0.005 | 0.0024 |
| Our DFT code | r2scan+rvv10 | 500 | Rb4Mg4Au4Br16 | 29.951 | 13 | −118151.74506 | 4.1206 6.3602 | 0.000 | 0.0012 |
| Our DFT code | r2scan+rvv10 | 500 | Rb4Mg4Au4Br16 | 30.197 | 13 | −118151.77522 | 3.9719 6.4862 | 0.024 | 0.0016 |
| Our DFT code | r2scan+rvv10 | 500 | Rb4Mg4Au4Br16 | 30.196 | 13 | −118151.79551 | 3.9693 6.4809 | −0.004 | 0.0018 |
| Our DFT code | r2scan+rvv10 | 500 | Rb4Mg4Au4Br16 | 30.178 | 13 | −118151.79726 | 3.9773 6.4844 | 0.002 | 0.0015 |
| Our DFT code | r2scan+rvv10 | 500 | Rb4Mg4Au4Br16 | 30.012 | 13 | −118151.67804 | 4.0978 6.3263 | −0.001 | 0.0012 |
| Our DFT code | r2scan+rvv10 | 500 | Rb4Mg4Au4Br16 | 30.128 | 13 | −118151.53762 | 4.0641 6.2310 | −0.063 | 0.0017 |
| Our DFT code | r2scan+rvv10 | 500 | Rb4Mg4Au4Br16 | 30.092 | 13 | −118151.53963 | 4.0699 6.2678 | 0.014 | 0.0009 |
| Our DFT code | r2scan+rvv10 | 500 | Rb4Mg4Au4Br16 | 30.123 | 13 | −118151.53842 | 4.0569 6.2602 | 0.004 | 0.0013 |
